# Thermal expansion and heat capacity: YMnCNO3, polymorph S3

The nominal charges in YMnCNO3 are Y +3, Mn +2, C +4, N -3 and O -2.

Thermal expansion and heat capacity of polymorph S3, from harmonic phonons in the learned potential
| At 300 K | Value | Error bar | The bar covers |
| --- | --- | --- | --- |
| Volume expansion, first order (10⁻⁶/K) | 31.9 | ±8.1 | supercell, mesh and strain; the two theories |
| Volume expansion, quasi-harmonic over volume (10⁻⁶/K) | 23.9 | ±7.9 | the two theories; the fit's range |
| Grüneisen parameter, αBV/Cv | 1.41 | ±0.36 | supercell, mesh and strain; the two theories |
| Cp (J/(K mol of atoms)) | 17.82 | ±0.11 | supercell, mesh and strain; the expansion's bar |
| Vibrational entropy (J/(K mol of atoms)) | 19.61 | ±0.01 | supercell, mesh and strain |
| Static bulk modulus (GPa) | 104.7 | ±0.1 | supercell, mesh and strain |
| Bulk modulus, quasi-harmonic over volume (GPa) | 108.4 | ±3.6 | the fit's range |
| Cp (J/(g K)) | 0.573 | ±0.004 | supercell, mesh and strain; the expansion's bar |
| Debye temperature of the hot limit, from the mean square frequency (K) | 1190 | not calculated | nothing |

Linear expansion of S3 at 300 K, to first order (10⁻⁶/K)
| Run | Along a | Along b | Along c | Least principal value | Middle | Greatest |
| --- | --- | --- | --- | --- | --- | --- |
| Main | 0.9 | 18.6 | 8.5 | −1.7 | 15.0 | 18.6 |
| Repeated with other settings | 1.6 | 14.4 | 10.7 | −0.2 | 14.4 | 15.9 |

Against temperature
| T (K) | Volume expansion, first order (10⁻⁶/K) | Volume expansion, quasi-harmonic over volume (10⁻⁶/K) | Cp, first order (J/(g K)) | Bulk modulus, quasi-harmonic over volume (GPa) |
| --- | --- | --- | --- | --- |
| 100 | 19.3 | 14.5 | 0.262 | 104.8 |
| 200 | 28.2 | 21.8 | 0.464 | 106.6 |
| 300 | 31.9 | 23.9 | 0.573 | 108.4 |
| 400 | 33.6 | 24.3 | 0.639 | 110.4 |
| 600 | 35.3 | 23.2 | 0.717 | 114.6 |
| 900 | 36.2 | 20.6 | 0.776 | 121.8 |

Sources of the error bar on the first-order volume expansion of S3, added in quadrature
| Source | Arithmetic | Change (10⁻⁶/K) |
| --- | --- | --- |
| supercell, mesh and strain | 30.07 − 31.85 | −1.78 |
| the two theories | 23.94 − 31.85 | −7.91 |

Limits and warnings
No bar covers anharmonicity beyond the quasi-harmonic level or the functional's error.
The potential has no spins, so magnetic order, its heat capacity and its coupling to the lattice are left out.
In S3 45% of the rms force at 600 K isn't harmonic, so its values at that temperature and above are rough.
For Mn in S3 55% of the rms force isn't harmonic at 300 K, so that element's motion is rough from there.
No separate long-range electric term is added to the phonons, so the splitting of longitudinal from transverse optical modes is missing at Γ and rough near it.
Values above room temperature assume that the phase survives.

Wall time and hardware
The relaxation and the phonons at rest, under strain and at each volume, with their tests, in the learned potential, for S3 (28 atoms in the cell): 106 s on one H100 and 20 CPU cores, both shared with up to five other calculations.


The quasi-harmonic bulk modulus rises on warming here, which is suspect. The scan over volume keeps the shape of least static
  energy at each volume, and not that of least free energy. In another structure, where that was tested by freeing all six
  strains, it had left the expansion above 300 K too low. So the quasi-harmonic values are rough, most of all when hot.